# A search for the first reaction for F3-15: ZnFeNiI6

Its self-consistent runs, the preliminary ones and those for corrections included. Energies and band edges depend on the cutoff and k-points, and different programs and functionals share no zero
| Program | Functional | Cutoff (eV) | Cell | Å³/atom | k-points | Energy (eV) | Pressure (GPa) | Largest force (eV/Å) |
| --- | --- | --- | --- | --- | --- | --- | --- | --- |
| VASP | r2scan+rvv10 (spin) | 500 | Fe2I4 | 43.465 | 6 | −129.61739 |  | 0.1242 |
| VASP | r2scan+rvv10 (spin) | 600 | Fe2I4 | 36.741 | 6 | −129.87530 | −0.025 | 0.0017 |
| VASP | r2scan+rvv10 (spin) | 600 | Fe2I4 | 36.615 | 6 | −129.87542 | 0.017 | 0.0024 |
| VASP | r2scan+rvv10 | 500 | Fe2I4 | 36.615 | 8 | −125.09241 |  | 1.5172 |
| VASP | r2scan+rvv10 (spin) | 500 | Fe2I4 | 36.615 | 8 | −129.78025 |  | 0.0238 |
| VASP | r2scan+rvv10 (spin) | 500 | Fe2I4 | 36.615 | 8 | −129.34293 |  | 0.2015 |
| VASP | r2scan+rvv10 (spin) | 500 | Fe4I8 | 36.615 | 8 | −259.59832 |  | 0.0259 |
| VASP | r2scan+rvv10 (spin) | 500 | Fe2I4 | 36.615 | 12 | −129.78137 |  | 0.0242 |
| VASP | r2scan+rvv10 (spin) | 500 | Fe4I8 | 36.615 | 10 | −258.79277 |  | 0.6674 |
| VASP | r2scan+rvv10 (spin) | 500 | Fe2I4 | 36.615 | 11 | −129.77487 |  | 0.0197 |
| VASP | r2scan+rvv10 (spin) | 500 | Fe4I8 | 36.615 | 6 | −259.57668 |  | 0.0182 |
| VASP | r2scan+rvv10 (spin) | 500 | Fe2I4 | 36.615 | 8 | −129.77435 |  | 0.0204 |
| VASP | r2scan+rvv10 (spin) | 600 | Fe4I8 | 36.615 | 21 | −259.84224 | −0.107 | 0.0173 |
| VASP | r2scan+rvv10 (spin) | 500 | Fe2I4 | 43.465 | 15 | −129.62694 |  | 0.1186 |
| VASP | r2scan+rvv10 (spin) | 500 | Fe2I4 | 43.465 | 15 | −129.21997 |  | 0.0647 |
| VASP | r2scan+rvv10 (spin) | 500 | Fe4I8 | 43.465 | 18 | −258.47339 |  | 0.6695 |
| VASP | r2scan+rvv10 (spin) | 500 | Fe2I4 | 43.465 | 17 | −129.62748 |  | 0.1183 |
| VASP | r2scan+rvv10 (spin) | 500 | Ni1I2 | 31.645 | 10 | −62.00723 |  | 0.0360 |
| VASP | r2scan+rvv10 (spin) | 600 | Ni1I2 | 30.283 | 8 | −62.02016 | −0.007 | 0.0027 |
| VASP | r2scan+rvv10 (spin) | 600 | Ni1I2 | 29.534 | 10 | −62.05691 | 0.017 | 0.0041 |
| VASP | r2scan+rvv10 (spin) | 600 | Ni1I2 | 29.534 | 35 | −62.05721 | 0.094 | 0.0042 |
| VASP | r2scan+rvv10 | 500 | Ni1I2 | 29.534 | 16 | −61.14193 |  | 0.2919 |
| VASP | r2scan+rvv10 (spin) | 500 | Ni1I2 | 29.534 | 16 | −62.02269 |  | 0.0076 |
| VASP | r2scan+rvv10 (spin) | 500 | Ni2I4 | 29.534 | 20 | −123.99535 |  | 0.0315 |
| VASP | r2scan+rvv10 (spin) | 500 | Ni2I4 | 29.534 | 10 | −124.07181 |  | 0.0056 |
| VASP | r2scan+rvv10 (spin) | 500 | Ni1I2 | 29.534 | 20 | −62.02519 |  | 0.0069 |
| VASP | r2scan+rvv10 (spin) | 500 | Ni2I4 | 29.534 | 21 | −124.01363 |  | 0.0403 |
| VASP | r2scan+rvv10 (spin) | 600 | Ni2I4 | 29.534 | 20 | −124.13534 | 0.014 | 0.0090 |
| VASP | r2scan+rvv10 (spin) | 500 | Zn16I32 | 40.875 | 3 | −946.56998 |  | 0.0246 |
| VASP | r2scan+rvv10 | 600 | Zn16I32 | 37.110 | 3 | −947.02758 | 0.010 | 0.0021 |
| VASP | r2scan+rvv10 | 600 | Zn16I32 | 37.110 | 5 | −947.13273 | −0.061 | 0.0105 |
| VASP | r2scan+rvv10 (spin) | 500 | Al4I12 | 44.394 | 4 | −330.49334 |  | 0.1149 |
| VASP | r2scan+rvv10 | 600 | Al4I12 | 41.239 | 4 | −330.59823 | −0.005 | 0.0127 |
| VASP | r2scan+rvv10 | 600 | Al4I12 | 41.239 | 14 | −330.59987 | −0.010 | 0.0127 |
| VASP | r2scan+rvv10 (spin) | 500 | Fe1Ni3 | 10.813 | 10 | −52.76735 |  | 0.0000 |
| VASP | r2scan+rvv10 (spin) | 600 | Fe1Ni3 | 10.695 | 19 | −52.90986 | 0.024 | 0.0000 |
| VASP | r2scan+rvv10 | 500 | Fe1Ni3 | 10.695 | 35 | −50.69726 |  | 0.0000 |
| VASP | r2scan+rvv10 (spin) | 500 | Fe1Ni3 | 10.695 | 35 | −52.76641 |  | 0.0000 |
| VASP | r2scan+rvv10 (spin) | 500 | Fe2Ni6 | 10.695 | 20 | −104.38505 |  | 0.0000 |
| VASP | r2scan+rvv10 (spin) | 500 | Fe1Ni3 | 10.695 | 40 | −52.76762 |  | 0.0000 |
| VASP | r2scan+rvv10 (spin) | 500 | Fe2Ni6 | 10.695 | 56 | −104.63526 |  | 0.0000 |
| VASP | r2scan+rvv10 (spin) | 500 | Fe1Ni3 | 10.695 | 44 | −52.76499 |  | 0.0000 |
| VASP | r2scan+rvv10 (spin) | 500 | Fe2Ni6 | 10.695 | 58 | −104.51468 |  | 0.0000 |
| VASP | r2scan+rvv10 (spin) | 600 | Fe1Ni3 | 10.695 | 110 | −52.90648 | 0.430 | 0.0000 |
| VASP | r2scan+rvv10 (spin) | 500 | Fe1Ni1 | 11.141 | 30 | −27.74174 |  | 0.0000 |
| VASP | r2scan+rvv10 (spin) | 600 | Fe1Ni1 | 10.987 | 90 | −27.83966 | 0.121 | 0.0000 |
| VASP | r2scan+rvv10 | 500 | Fe1Ni1 | 10.987 | 168 | −26.35288 |  | 0.0000 |
| VASP | r2scan+rvv10 (spin) | 500 | Fe1Ni1 | 10.987 | 168 | −27.74136 |  | 0.0000 |
| VASP | r2scan+rvv10 (spin) | 500 | Fe2Ni2 | 10.987 | 100 | −54.21281 |  | 0.0000 |
| VASP | r2scan+rvv10 (spin) | 500 | Fe1Ni1 | 10.987 | 180 | −27.74056 |  | 0.0000 |
| VASP | r2scan+rvv10 (spin) | 500 | Fe2Ni2 | 10.987 | 105 | −54.93056 |  | 0.0000 |
| VASP | r2scan+rvv10 (spin) | 500 | Fe1Ni1 | 10.987 | 189 | −27.74036 |  | 0.0000 |
| VASP | r2scan+rvv10 (spin) | 500 | Fe2Ni2 | 10.987 | 180 | −54.83879 |  | 0.0000 |
| VASP | r2scan+rvv10 (spin) | 500 | Fe2Ni2 | 10.987 | 100 | −54.72227 |  | 0.0000 |
| VASP | r2scan+rvv10 (spin) | 500 | Fe1Ni1 | 10.987 | 195 | −27.74266 |  | 0.0000 |
| VASP | r2scan+rvv10 (spin) | 500 | Fe2Ni2 | 10.987 | 185 | −54.53595 |  | 0.0000 |
| VASP | r2scan+rvv10 (spin) | 500 | Fe1Ni1 | 10.987 | 205 | −27.74255 |  | 0.0000 |
| VASP | r2scan+rvv10 (spin) | 600 | Fe1Ni1 | 10.987 | 432 | −27.83192 | 0.427 | 0.0000 |
| VASP | r2scan+rvv10 (spin) | 500 | Fe1Al1I6 | 54.319 | 7 | −171.56673 |  | 0.1244 |
| VASP | r2scan+rvv10 (spin) | 600 | Fe1Al1I6 | 43.657 | 6 | −171.87652 | −0.008 | 0.0075 |
| VASP | r2scan+rvv10 (spin) | 600 | Fe1Al1I6 | 43.627 | 6 | −171.87659 | 0.002 | 0.0022 |
| VASP | r2scan+rvv10 | 500 | Fe1Al1I6 | 43.627 | 7 | −169.25216 |  | 0.9425 |
| VASP | r2scan+rvv10 (spin) | 500 | Fe1Al1I6 | 43.627 | 7 | −171.81892 |  | 0.0195 |
| VASP | r2scan+rvv10 (spin) | 500 | Fe2Al2I12 | 43.627 | 4 | −343.66758 |  | 0.0362 |
| VASP | r2scan+rvv10 (spin) | 500 | Fe1Al1I6 | 43.627 | 8 | −171.81824 |  | 0.0196 |
| VASP | r2scan+rvv10 (spin) | 500 | Fe2Al2I12 | 43.627 | 4 | −343.65456 |  | 0.0279 |
| VASP | r2scan+rvv10 (spin) | 500 | Fe1Al1I6 | 43.627 | 8 | −171.81834 |  | 0.0192 |
| VASP | r2scan+rvv10 (spin) | 600 | Fe2Al2I12 | 43.627 | 12 | −343.81300 | −0.068 | 0.0321 |
| VASP | r2scan+rvv10 (spin) | 500 | Fe1Al1I6 | 54.319 | 14 | −171.56672 |  | 0.1244 |
| VASP | r2scan+rvv10 (spin) | 500 | Fe2Al2I12 | 54.319 | 8 | −343.14779 |  | 0.1251 |
| VASP | r2scan+rvv10 (spin) | 500 | Ni1I2 | 30.464 | 12 | −62.01388 |  | 0.0342 |
| VASP | r2scan+rvv10 (spin) | 600 | Ni1I2 | 29.990 | 7 | −62.04809 | 0.001 | 0.0044 |
| VASP | r2scan+rvv10 | 500 | Ni1I2 | 29.990 | 12 | −61.15229 |  | 0.3472 |
| VASP | r2scan+rvv10 (spin) | 500 | Ni1I2 | 29.990 | 12 | −62.01650 |  | 0.0013 |
| VASP | r2scan+rvv10 (spin) | 500 | Ni2I4 | 29.990 | 13 | −123.99461 |  | 0.0367 |
| VASP | r2scan+rvv10 (spin) | 500 | Ni1I2 | 29.990 | 14 | −62.02180 |  | 0.0001 |
| VASP | r2scan+rvv10 (spin) | 500 | Ni2I4 | 29.990 | 7 | −124.05847 |  | 0.0094 |
| VASP | r2scan+rvv10 (spin) | 500 | Ni2I4 | 29.990 | 16 | −123.99955 |  | 0.0408 |
| VASP | r2scan+rvv10 (spin) | 600 | Ni2I4 | 29.990 | 19 | −124.12655 | −0.175 | 0.0134 |
